# Tests for magnetic moments: Nb2V6SnO21

The nominal charges in Nb2V6SnO21 are Nb +5, V +5, Sn +2 and O -2.

Our DFT code, spin-polarised r²SCAN+U with U in eV of V 5.66, polymorph F1 (state F1-1), seeded moments: free atoms (some lines and columns)
Crystal: 60 atoms, lattice volume = 648.178 Å³
Starting moments: Σ|m| = 3.76 μB on 6 of 60 sites
SCF iter   1: F=-89152.622498 eV  dr2=7.13e1  M=4.000 μB ∫|m|=6.192 μB
SCF iter   2: F=-89183.044902 eV  dr2=1.99e1  M=4.000 μB ∫|m|=6.353 μB
SCF iter   9: F=-89191.959798 eV  dr2=4.00e-3  M=4.000 μB ∫|m|=6.271 μB
SCF iter  16: F=-89191.962871 eV  dr2=4.27e-6  M=4.000 μB ∫|m|=6.240 μB
SCF converged after 16 iterations
Magnetization: 4.0000 μB (246.0000 up, 242.0000 down)
Absolute magnetization: 6.2423 μB (∫|ρ↑−ρ↓|, with the PAW one-centre terms)
E sigma→0 (E₀):  -89191.962871 eV

Our DFT code, spin-polarised r²SCAN+U with U in eV of V 5.66, polymorph F1 (state F1-1), a start without moments: nominal charges (some lines and columns)
Crystal: 60 atoms, lattice volume = 648.178 Å³
SCF iter   1: dr2=1.35e2  M=0.000 μB ∫|m|=0.000 μB
SCF iter   2: dr2=7.51e1  M=0.000 μB ∫|m|=0.000 μB
SCF iter  20: F=-89184.623524 eV  dr2=1.24e0  M=0.000 μB ∫|m|=0.000 μB
SCF iter  38: F=-89185.687505 eV  dr2=1.62e-5  M=0.000 μB ∫|m|=0.000 μB
SCF converged after 38 iterations
Magnetization: 0.0000 μB (244.0000 up, 244.0000 down)
Absolute magnetization: 0.0000 μB (∫|ρ↑−ρ↓|)
E sigma→0 (E₀):  -89185.687505 eV

Our DFT code, spin-polarised r²SCAN+U with U in eV of V 5.66, polymorph F1 (state F1-1), seeded moments: last state (some lines and columns)
Crystal: 60 atoms, lattice volume = 648.178 Å³
Starting moments: Σ|m| = 4.72 μB on 6 of 60 sites
SCF iter   1: dr2=7.23e1  M=4.000 μB ∫|m|=5.636 μB
SCF iter   2: dr2=1.98e1  M=4.000 μB ∫|m|=5.948 μB
SCF iter   9: dr2=2.03e-3  M=4.000 μB ∫|m|=6.112 μB
SCF iter  16: F=-89191.962893 eV  dr2=5.75e-6  M=4.000 μB ∫|m|=6.212 μB
SCF converged after 16 iterations
Magnetization: 4.0000 μB (246.0000 up, 242.0000 down)
Absolute magnetization: 6.2143 μB (∫|ρ↑−ρ↓|, with the PAW one-centre terms)
E sigma→0 (E₀):  -89191.962893 eV

Our DFT code, spin-polarised r²SCAN+U with U in eV of V 5.41, polymorph F2 (state F2-1), seeded moments: free atoms (some lines and columns)
Crystal: 60 atoms, lattice volume = 853.217 Å³
Starting moments: Σ|m| = 3.46 μB on 4 of 60 sites
SCF iter   1: F=-89161.834978 eV  dr2=6.81e1  M=4.000 μB ∫|m|=5.894 μB
SCF iter   2: F=-89187.570500 eV  dr2=2.06e1  M=4.000 μB ∫|m|=6.210 μB
SCF iter  12: F=-89194.770443 eV  dr2=1.40e-4  M=4.000 μB ∫|m|=5.811 μB
SCF iter  23: F=-89194.777087 eV  dr2=2.02e-6  M=4.000 μB ∫|m|=5.634 μB
SCF converged after 23 iterations
Magnetization: 4.0000 μB (246.0000 up, 242.0000 down)
Absolute magnetization: 5.6380 μB (∫|ρ↑−ρ↓|, with the PAW one-centre terms)
E sigma→0 (E₀):  -89194.777087 eV

Our DFT code, spin-polarised r²SCAN+U with U in eV of V 5.41, polymorph F2 (state F2-1), a start without moments: nominal charges (some lines and columns)
Crystal: 60 atoms, lattice volume = 853.217 Å³
SCF iter   1: dr2=1.23e2  M=0.000 μB ∫|m|=0.000 μB
SCF iter   2: dr2=8.63e1  M=0.000 μB ∫|m|=0.000 μB
SCF iter  16: F=-89188.178467 eV  dr2=1.74e-1  M=0.000 μB ∫|m|=0.000 μB
SCF iter  31: F=-89188.359269 eV  dr2=4.71e-5  M=0.000 μB ∫|m|=0.000 μB
SCF converged after 31 iterations
Magnetization: 0.0000 μB (244.0000 up, 244.0000 down)
Absolute magnetization: 0.0000 μB (∫|ρ↑−ρ↓|)
E sigma→0 (E₀):  -89188.338052 eV

Our DFT code, spin-polarised r²SCAN+U with U in eV of V 5.41, polymorph F2 (state F2-1), seeded moments: last state (some lines and columns)
Crystal: 60 atoms, lattice volume = 853.217 Å³
Starting moments: Σ|m| = 4.3 μB on 4 of 60 sites
SCF iter   1: dr2=6.92e1  M=4.000 μB ∫|m|=5.366 μB
SCF iter   2: dr2=2.03e1  M=4.000 μB ∫|m|=5.548 μB
SCF iter   9: dr2=3.73e-3  M=4.000 μB ∫|m|=5.584 μB
SCF iter  16: F=-89194.777077 eV  dr2=1.16e-5  M=4.000 μB ∫|m|=5.638 μB
SCF converged after 16 iterations
Magnetization: 4.0000 μB (246.0000 up, 242.0000 down)
Absolute magnetization: 5.6413 μB (∫|ρ↑−ρ↓|, with the PAW one-centre terms)
E sigma→0 (E₀):  -89194.777077 eV
